# Phonons of Na3SbO4 in DFT: Cs5NaSb2O8

Calculated with VASP (r²SCAN+rVV10) and phonopy.

## The displacements

| Run | Atom | Displacement (Å) | Energy above the undisplaced cell (meV) | Restoring force over displacement (eV/Å²) | Electronic steps |
| --- | --- | --- | --- | --- | --- |
| 1 | O 1 | 0.0177 0.0000 0.0093 | 3.09 | 14.577 | 11 |
| 2 | O 1 | −0.0134 0.0117 0.0091 | 2.35 | 11.001 | 12 |
| 3 | O 1 | −0.0134 −0.0117 0.0091 | 1.95 | 8.628 | 13 |
| 4 | O 25 | 0.0177 0.0000 0.0093 | 2.55 | 11.976 | 13 |
| 5 | O 25 | −0.0134 0.0117 0.0091 | 2.79 | 13.827 | 13 |
| 6 | O 25 | −0.0134 −0.0117 0.0091 | 2.90 | 14.027 | 11 |
| 7 | Na 49 | −0.0134 0.0117 0.0091 | 1.37 | 5.854 | 12 |
| 8 | Na 49 | 0.0177 0.0000 0.0093 | 1.02 | 4.132 | 11 |
| 9 | Na 55 | −0.0134 0.0117 0.0091 | 1.30 | 5.833 | 12 |
| 10 | Na 55 | 0.0177 0.0000 0.0093 | 0.88 | 3.477 | 12 |
| 11 | Na 61 | −0.0134 0.0117 0.0091 | 0.61 | 2.952 | 13 |
| 12 | Na 61 | 0.0177 0.0000 0.0093 | 1.45 | 7.346 | 14 |
| 13 | Sb 85 | −0.0134 0.0117 0.0091 | 6.83 | 33.164 | 14 |
| 14 | Sb 85 | 0.0177 0.0000 0.0093 | 7.14 | 34.942 | 16 |
| 15 | O 1 | −0.0177 0.0000 −0.0093 | 3.14 | 15.036 | 12 |
| 16 | O 1 | 0.0134 −0.0117 −0.0091 | 2.37 | 11.169 | 11 |
| 17 | O 1 | 0.0134 0.0117 −0.0091 | 1.80 | 8.572 | 12 |
| 18 | O 25 | −0.0177 0.0000 −0.0093 | 2.50 | 11.992 | 12 |
| 19 | O 25 | 0.0134 −0.0117 −0.0091 | 2.90 | 13.414 | 11 |
| 20 | O 25 | 0.0134 0.0117 −0.0091 | 2.91 | 13.391 | 12 |
| 21 | Na 49 | 0.0134 −0.0117 −0.0091 | 1.27 | 5.257 | 11 |
| 22 | Na 55 | 0.0134 −0.0117 −0.0091 | 1.36 | 5.544 | 13 |
| 23 | Na 61 | 0.0134 −0.0117 −0.0091 | 0.79 | 3.655 | 14 |
| 24 | Sb 85 | 0.0134 −0.0117 −0.0091 | 6.59 | 32.471 | 13 |
| 25 | Na 49 | −0.0177 0.0000 −0.0093 | 1.03 | 4.131 | 18 |
| 26 | Na 55 | −0.0177 0.0000 −0.0093 | 0.89 | 3.478 | 13 |
| 27 | Na 61 | −0.0177 0.0000 −0.0093 | 1.44 | 7.356 | 13 |
| 28 | Sb 85 | −0.0177 0.0000 −0.0093 | 7.15 | 34.964 | 12 |

## The run that the report quotes

```
DAV:   6    -0.879536538652E+03    0.20933E-02   -0.86465E-03  1656   0.625E-01    0.150E-01
DAV:   7    -0.879536450983E+03    0.87669E-04   -0.16459E-03  1616   0.241E-01    0.983E-02
DAV:   8    -0.879536248950E+03    0.20203E-03   -0.20873E-04  1616   0.211E-01    0.584E-02
DAV:   9    -0.879536045896E+03    0.20305E-03   -0.60543E-05  1216   0.120E-01    0.290E-02
DAV:  10    -0.879536020088E+03    0.25807E-04   -0.41126E-05  1184   0.112E-01    0.125E-02
DAV:  11    -0.879536029823E+03   -0.97346E-05   -0.21067E-05  1048   0.351E-02    0.894E-03
DAV:  12    -0.879536032238E+03   -0.24155E-05   -0.23456E-06   688   0.245E-02
   1 F= -.87953603E+03 E0= -.87953603E+03  d E =-.269505E-17
```

```
  FREE ENERGIE OF THE ION-ELECTRON SYSTEM (eV)
  ---------------------------------------------------
  free  energy   TOTEN  =      -879.53603224 eV

  energy  without entropy=     -879.53603224  energy(sigma->0) =     -879.53603224
 POSITION                                       TOTAL-FORCE (eV/Angst)
 -----------------------------------------------------------------------------------
     -7.93801     -2.18888     10.01752        -0.142614      0.123612     -0.132532
     -2.20454      4.33975     10.00676        -0.003267      0.006028     -0.002503
     -6.14552     -2.18888      4.91411        -0.005171      0.006691     -0.007679
     -2.20454     -2.18888     10.00676         0.002663      0.006553      0.002557
     -6.14552      4.33975      4.91411         0.001366      0.007212     -0.004491
     -0.41205     -2.18888      4.90335        -0.005179      0.010521     -0.007364
     -4.06920     -2.18888      7.85517         0.008751      0.007582      0.004879
      1.66427      4.33975      7.84441         0.009904      0.008302      0.012248
     -2.27670     -2.18888      2.75176         0.002371      0.004728      0.002651
      1.66427     -2.18888      7.84441         0.004127      0.009286      0.007111
     -9.80267     -2.18888      7.86592        -0.142127     -0.123038     -0.133066
     -4.06920      4.33975      7.85517         0.002348      0.008294      0.002188
     -3.17295     -4.33975      5.30346        -0.007643     -0.012965     -0.001367
      2.56052      2.18888      5.29271         0.009087     -0.012491      0.008183
      0.76803      2.18888     10.39611        -0.001135     -0.014998      0.016096
     -4.96545      2.18888     10.40687         0.009328     -0.005312      0.007236
      0.76803     -4.33975     10.39611         0.000782     -0.002497      0.008171
     -3.17295      2.18888      5.30346        -0.001279     -0.003466     -0.001630
     -7.04176     -4.33975      7.46581        -0.009055     -0.012024     -0.011598
     -1.30829      2.18888      7.45506        -0.006650     -0.012401     -0.001705
     -3.10079      2.18888     12.55847         0.001980     -0.009124     -0.002269
     -1.30829     -4.33975      7.45506        -0.008541      0.000242      0.006582
      4.42518      2.18888      7.44430         0.001713     -0.002873     -0.001611
     -7.04176      2.18888      7.46581        -0.014832     -0.001795     -0.011083
     -7.28295     -0.63768      7.65800        -0.097616      0.020270     -0.015156
     -1.54948      5.89096      7.64725        -0.021543      0.001747      0.007772
      4.18399     -0.63768      7.63649        -0.005483      0.002904      0.001267
     -1.54948     -0.63768      7.64725        -0.004980      0.001330      0.003582
     -3.34198     -0.63768     12.75066         0.008868     -0.001133      0.005586
      0.24302     -0.63768      2.54384        -0.006405      0.002158      0.000811
     -2.93176     -0.63768      5.11127         0.005195      0.002422     -0.003415
     -4.72426     -0.63768     10.21468         0.020144      0.005415      0.001373
      1.00921      5.89096     10.20393         0.006216      0.003204      0.000089
      2.80171     -0.63768      5.10052         0.006423      0.001554     -0.002835
      1.00921     -0.63768     10.20393        -0.009280      0.002332      0.003127
    -10.45773     -0.63768     10.22544        -0.087837     -0.015924     -0.016850
     -0.65323      0.63768      5.09554        -0.007962     -0.005198      0.000568
     -2.44573      0.63768     10.19895         0.001684     -0.000962      0.006192
     -6.38670     -5.89096      5.10630        -0.003186     -0.003343      0.000508
      5.08024      0.63768      5.08479        -0.006168     -0.001713      0.004055
     -6.38670      0.63768      5.10630        -0.006998     -0.000206     -0.006717
     -8.17920      0.63768     10.20971        -0.088745     -0.021631     -0.020541
     -3.82801     -5.89096      7.66298         0.004409     -0.004530     -0.010277
      1.90546      0.63768      7.65222         0.005831     -0.003128     -0.000043
     -9.56148      0.63768      7.67373        -0.079125      0.022063     -0.028364
     -5.62051      0.63768     12.76638         0.012985     -0.003109      0.002526
     -2.03551      0.63768      2.55957         0.003599      0.000931     -0.003315
     -3.82801      0.63768      7.66298         0.008542     -0.000723     -0.004156
     -1.34437      2.51124      3.82756         0.012852     -0.004208      0.010433
     -3.13687      2.51124      8.93096        -0.000350     -0.004320     -0.000676
      2.59660     -4.01740      8.92021        -0.000395     -0.003869     -0.000607
     -3.13687     -4.01740      8.93096         0.000101     -0.003853     -0.001073
      2.59660      2.51124      8.92021         0.000140     -0.004660     -0.001050
     -8.87034      2.51124      8.94172         0.007912     -0.004159      0.009366
     -5.10736     -3.91408      6.38464        -0.000507      0.005211      0.001668
      0.62611      2.61456      6.37388        -0.004731      0.010600     -0.006602
     -1.16638      2.61456     11.47729        -0.004140      0.009038     -0.003516
      0.62611     -3.91408      6.37388        -0.004260     -0.002017     -0.003358
     -1.16638     -3.91408     11.47729        -0.004675     -0.004039     -0.006679
     -5.10736      2.61456      6.38464        -0.000238      0.001435      0.001710
      1.52236      0.81347      3.82218        -0.001063      0.002098      0.001249
     -0.27013      0.81347      8.92559        -0.000990      0.000305     -0.003704
    -11.73708      0.81347      8.94710        -0.020130      0.015273      0.004820
     -0.27013     -5.71517      8.92559        -0.001143     -0.000126     -0.003534
     -4.21111      0.81347      3.83293        -0.000989     -0.001977      0.001164
     -6.00361      0.81347      8.93634        -0.019912     -0.014591      0.004745
     -5.10736     -0.81347      6.38464        -0.003838     -0.000073      0.003165
     -6.89985     -0.81347     11.48805        -0.019057     -0.001602     -0.029339
      6.35959     -0.81347      6.36313        -0.000635     -0.000064     -0.000409
      0.62611     -0.81347      6.37388        -0.000406     -0.000112     -0.000603
     -1.16638     -0.81347     11.47729        -0.019300      0.001508     -0.030055
     -5.10736      5.71517      6.38464        -0.003703     -0.000056      0.003480
     -7.97409     -2.51124      6.39001         0.015090      0.003522     -0.001135
     -2.24062      4.01740      6.37926         0.014932      0.004882     -0.001250
      3.49285     -2.51124      6.36850        -0.000602      0.004345     -0.000695
     -2.24062     -2.51124      6.37926         0.000974      0.002866      0.000729
     -4.03312     -2.51124     11.48267        -0.004787      0.004096     -0.002707
     -7.97409      4.01740      6.39001         0.000924      0.005467      0.000783
     -6.00361     -2.61456      8.93634        -0.018500      0.009842      0.004681
     -0.27013      3.91408      8.92559        -0.001339     -0.001853     -0.004056
     -4.21111     -2.61456      3.83293        -0.000680     -0.001966      0.001210
     -0.27013     -2.61456      8.92559        -0.000929     -0.004875     -0.004274
     -4.21111      3.91408      3.83293        -0.018775     -0.017265      0.004918
     -6.00361      3.91408      8.93634        -0.000553     -0.004634      0.001066
     -8.88805     -0.86575      8.93242         0.582517      0.001213      0.394776
      4.38910     -0.86575      3.81680         0.007035     -0.010087     -0.000804
      2.59660     -0.86575      8.92021         0.007012     -0.007776     -0.000848
     -3.13687     -0.86575      8.93096        -0.012007     -0.008690     -0.003819
     -4.92937     -0.86575     14.03437        -0.011511     -0.008183     -0.004025
     -1.34437     -0.86575      3.82756         0.003978     -0.008510      0.007164
     -0.44812      0.86575      1.27585         0.004182      0.006006      0.002884
     -2.24062      0.86575      6.37926         0.004594      0.011484      0.002989
     -4.03312      0.86575     11.48267        -0.015407      0.008525     -0.012796
     -9.76659      0.86575     11.49342         0.085601      0.028566     -0.007894
      3.49285      0.86575      6.36850        -0.003252      0.008630     -0.005108
     -7.97409      0.86575      6.39001         0.085459     -0.012145     -0.007172
 -----------------------------------------------------------------------------------
    total drift:                               -0.001367      0.000505      0.000175
```

## Frequencies at the wave vectors that the supercell holds, in THz

(−0.333, 0.167, 0.500): 2.37 2.76 3.01 3.22 3.71 3.72 4.29 4.40 4.73 5.19 5.41 5.96 6.22 6.39 6.45 6.59 6.93 7.44 7.72 8.05 8.17 8.54 8.93 9.42 9.45 9.50 10.27 10.51 10.63 10.95 11.57 11.65 12.43 12.72 12.82 13.43 14.19 14.46 14.51 14.89 16.00 16.66 16.83 17.40 18.25 18.40 19.87 19.93

(0.000, 0.500, 0.500): 2.66 3.19 3.44 3.47 3.72 3.72 4.18 4.29 4.64 5.22 5.59 5.79 5.80 6.13 6.38 6.43 7.31 7.65 7.77 8.21 8.28 8.35 8.82 9.54 9.71 9.96 10.44 10.55 10.73 10.75 11.16 11.62 11.65 12.44 12.53 13.64 14.00 14.27 14.70 15.01 16.47 16.56 16.74 17.09 18.18 19.01 19.85 19.99

(0.333, 0.333, 0.000): 2.78 3.37 3.39 3.55 3.59 3.67 4.23 4.37 4.48 4.87 5.24 5.51 5.77 5.97 6.24 7.08 7.16 7.47 7.55 7.74 8.58 8.60 9.19 9.28 9.70 9.84 10.05 10.13 11.11 11.34 11.44 11.67 12.01 12.05 13.41 13.90 14.12 14.14 14.68 14.84 15.71 16.44 16.88 16.94 18.30 19.20 19.40 20.07

Further known sources of error: the electrons' incomplete convergence; the phonons' missing dipole–dipole term.
